# The study of a defect in HSE06 for F1-1: Na15TaVSbO15

Its self-consistent runs, the preliminary ones and those for corrections included. Energies and band edges depend on the cutoff and k-points, and different programs and functionals share no zero. A gap that is reported also takes in k-points off these meshes
| Program | Functional | Cutoff (eV) | Cell | Å³/atom | k-points | Energy (eV) | Band edges on its mesh (eV) | Pressure (GPa) | Largest force (eV/Å) |
| --- | --- | --- | --- | --- | --- | --- | --- | --- | --- |
| Our DFT code | r2scan+rvv10 | 500 | Na15Ta1V1Sb1O15 | 13.297 | 10 | −50229.11358 | 4.9079 7.3909 | 0.198 | 0.1117 |
| Our DFT code | r2scan+rvv10 | 500 | Na15Ta1V1Sb1O15 | 13.364 | 10 | −50229.11676 | 4.8647 7.3362 | −0.005 | 0.0059 |
| Our DFT code | r2scan+rvv10 | 500 | Na15Ta1V1Sb1O15 | 13.364 | 32 | −50229.11684 | 4.8653 7.3362 | −0.005 | 0.0058 |
| Our DFT code | r2scan (the frozen core as stored) | 500 | Na15Ta1V1Sb1O15 | 13.364 | 10 | −50245.40253 | 4.8934 7.4335 | 0.716 | 0.0459 |
| Our DFT code | r2scan (the frozen core as stored) | 500 | Na15Ta1V1Sb1O15 | 13.364 | 32 | −50245.40260 | 4.8939 7.4284 | 0.716 | 0.0458 |
| Our DFT code | r2scan (the frozen core as stored) | 500 | Na15Ta1V1Sb1O15 | 13.364 | 32 | −50245.40260 | 4.8939 7.4284 |  |  |
| Our DFT code | hse06 (the frozen core as stored) | 500 | Na15Ta1V1Sb1O15 | 13.364 | 12 | −50161.73732 | 4.1290 7.7302 |  |  |
| Our DFT code | r2scan (the frozen core as stored) | 500 | Na15Ta1V1Sb1O15 | 13.364 | 16 | −50245.40258 | 4.8853 7.4402 | 0.716 | 0.0458 |
| VASP | r2scan | 420 | Na15Ta1V1Sb1O15 | 13.364 | 16 | −298.26217 |  | −0.999 | 0.4174 |
| VASP | r2scan+rvv10 | 420 | Na15Ta1V1Sb1O15 | 13.364 | 16 | −290.65286 |  | −1.751 | 0.4530 |
| Our DFT code | r2scan | 500 | Na15Ta1V1Sb1O15 | 13.364 | 10 | −50245.38974 | 4.8948 7.4363 | 0.745 | 0.0405 |
| Our DFT code | r2scan | 500 | Na15Ta1V1Sb1O15 | 13.364 | 32 | −50245.38981 | 4.8953 7.4312 | 0.745 | 0.0405 |
| Our DFT code | r2scan | 500 | Na15Ta1V1Sb1O15 | 13.364 | 10 | −50245.38974 | 4.8948 7.4363 |  |  |
| Our DFT code | r2scan | 500 | Na15Ta1V1Sb1O15 | 13.364 | 19 | −50245.38977 | 4.8918 7.4322 |  |  |

Its other runs
| Program | Run | Functional | Cutoff or basis | Atoms | k-mesh | Charge | Energy (eV) | Levels round the gap (eV) |
| --- | --- | --- | --- | --- | --- | --- | --- | --- |
| VASP | supercell | pbesol | 300 eV | 66 | one point |  | −374.99421 | 1.966 1.982 4.165 4.194 |
| VASP | supercell | pbesol | 300 eV | 66 | one point | -1 | −364.32462 | 1.929 1.948 4.127 4.144 |
| VASP | supercell | pbesol | 300 eV | 66 | one point | +1 | −367.83057 | 1.579 1.595 1.608 4.332 |
| VASP | supercell | pbesol | 300 eV | 66 | one point | +1 | −367.83096 | 1.581 1.601 1.615 4.323 |
| VASP | supercell | pbesol | 300 eV | 66 | one point | +1 | −365.14075 | 2.136 2.147 2.375 3.678 |
| VASP | supercell | pbesol | 300 eV | 66 | one point |  | −366.18586 | 1.684 1.695 4.242 4.256; 1.757 1.792 1.809 4.242 |
| VASP | supercell | pbesol | 300 eV | 66 | one point |  | −366.18249 | 1.687 1.701 4.231 4.248; 1.761 1.797 1.813 4.231 |
| VASP | supercell | pbesol | 300 eV | 66 | one point |  | −366.18340 | 1.686 1.699 4.239 4.252; 1.759 1.794 1.811 4.240 |
| VASP | supercell | r2scan+rvv10 | 420 eV | 66 | one point |  | −581.33720 | 1.194 1.213 3.674 3.701 |
| VASP | supercell | r2scan+rvv10 | 420 eV | 66 | one point | -1 | −575.84905 | 1.156 1.170 3.633 3.646 |
| VASP | supercell | r2scan+rvv10 | 420 eV | 66 | one point | +1 | −575.04167 | 1.400 1.403 1.981 3.413 |
| VASP | supercell distorted for a carrier | pbesol | 300 eV | 66 | one point | -1 | −363.71756 | 2.474 2.892 3.943 3.952 |
| VASP | supercell distorted for a carrier | pbesol | 300 eV | 66 | one point | -1 | −363.61003 | 2.026 2.320 4.015 4.036 |
| VASP | supercell distorted for a carrier | r2scan+rvv10 | 420 eV | 66 | one point | -1 | −575.24215 | 1.712 2.128 3.445 3.453 |
| VASP | supercell | pbesol | 300 eV | 66 | one point | -1 | −364.32464 | 1.926 1.948 4.125 4.138 |
| VASP | supercell | hse06 | 420 eV | 66 | one point | -1 | −423.60138 | 0.419 0.436 4.146 4.157 |
| VASP | supercell | hse06 | 420 eV | 66 | one point |  | −434.66901 | 0.466 0.480 4.194 4.221 |
| VASP | supercell | hse06 | 420 eV | 66 | one point |  | −424.42239 | 0.426 0.465 4.333 4.348; 0.427 0.466 1.396 4.334 |
